# Searches of neighbouring compositions: Al5N3P2O12

DFT here is VASP in r²SCAN+rVV10. “The potential” is a learned interatomic potential.

AlP2NO5, as DFT relaxed it:
P-1; a 4.611, b 7.175, c 7.178, α 75.1, β 73.8, γ 72.3
Al 2i 0.018 0.742 0.749
P 2i 0.531 0.686 0.146
P 2i 0.896 0.825 0.330
N 2i 0.170 0.730 0.169
O 2i 0.905 0.723 0.543
O 2i 0.584 0.798 0.297
O 2i 0.165 0.951 0.688
O 2i 0.688 0.769 0.939
O 2i 0.683 0.466 0.203
Al has 4 O at 1.73–1.75 Å; N has 2 P at 1.57 Å; P–O contacts of 1.52–1.61 Å.

The relaxation of AlP2NO5 on the coarser k-mesh, printed by the script:
step   energy/eV  volume/Å³  force/(eV/Å)  pressure/GPa  cycles
   1  -167.12921    215.124        0.2081         1.364      10
   2  -167.12662     210.85        0.2007         2.197       9
   3  -167.14315    213.539        0.0302        -0.169      10
   4  -167.14295    213.455        0.0301        -0.091       9
   5  -167.14419    213.499        0.0134        -0.019      10

VASP's OSZICAR for AlP2NO5, on the final 6×4×4 k-mesh:
       N       E                     dE             d eps       ncg     rms          rms(c)
DAV:   1    -0.167162598218E+03   -0.16716E+03   -0.38278E+00 10520   0.188E+01    0.318E+00
DAV:   2    -0.167146917214E+03    0.15681E-01   -0.18463E-01 12056   0.447E+00    0.236E+00
DAV:   3    -0.167147736470E+03   -0.81926E-03   -0.85137E-02 12160   0.210E+00    0.525E-01
DAV:   4    -0.167143984872E+03    0.37516E-02   -0.16589E-02 11760   0.167E+00    0.362E-01
DAV:   5    -0.167144416423E+03   -0.43155E-03   -0.48372E-03 11776   0.392E-01    0.125E-01
DAV:   6    -0.167144180740E+03    0.23568E-03   -0.88826E-04 11920   0.401E-01    0.641E-02
DAV:   7    -0.167144204290E+03   -0.23551E-04   -0.28715E-04 11440   0.913E-02    0.342E-02
DAV:   8    -0.167144191478E+03    0.12812E-04   -0.35685E-05 11768   0.890E-02    0.162E-02
DAV:   9    -0.167144187495E+03    0.39826E-05   -0.18060E-05  8160   0.260E-02
   1 F= -.16714419E+03 E0= -.16714419E+03  d E =-.180707E-22

Al3P2NO8, as DFT relaxed it:
P1; a 5.160, b 5.232, c 6.890, α 107.5, β 106.2, γ 91.1
Al 0.610 0.005 0.017
Al 0.927 0.624 0.270
Al 0.727 0.207 0.446
P 0.054 0.265 0.895
P 0.298 0.493 0.642
N 0.039 0.335 0.676
O 0.729 0.339 0.241
O 0.507 0.647 0.851
O 0.178 0.683 0.517
O 0.786 0.095 0.850
O 0.090 0.535 0.073
O 0.734 0.890 0.259
O 0.425 0.271 0.507
O 0.280 0.097 0.949
Al has 3 to 5 O at 1.72–1.90 Å; N has 2 P at 1.64–1.66 Å; P–O contacts of 1.50–1.54 Å.

The relaxation of Al3P2NO8 on the coarser k-mesh, printed by the script:
step   energy/eV  volume/Å³  force/(eV/Å)  pressure/GPa  cycles
   1  -130.80699    169.831        0.2437         1.115      11
   2  -130.79429     166.45        0.2393         2.039      11
   3  -130.81423    169.801        0.0162        -0.194      11
   4  -130.81389    169.396         0.032        -0.022      10
   5  -130.81457     169.33        0.0077         0.147      10

VASP's OSZICAR for Al3P2NO8, on the final 5×5×4 k-mesh:
       N       E                     dE             d eps       ncg     rms          rms(c)
DAV:   1    -0.130823352947E+03   -0.13082E+03   -0.29048E+00  7736   0.170E+01    0.291E+00
DAV:   2    -0.130817310987E+03    0.60420E-02   -0.13263E-01  8976   0.310E+00    0.229E+00
DAV:   3    -0.130818112445E+03   -0.80146E-03   -0.64595E-02  9096   0.203E+00    0.377E-01
DAV:   4    -0.130814544154E+03    0.35683E-02   -0.13033E-02  8728   0.133E+00    0.306E-01
DAV:   5    -0.130814736859E+03   -0.19270E-03   -0.35413E-03  9320   0.419E-01    0.101E-01
DAV:   6    -0.130814618380E+03    0.11848E-03   -0.47368E-04  8976   0.292E-01    0.833E-02
DAV:   7    -0.130814616073E+03    0.23064E-05   -0.15738E-04  8992   0.938E-02    0.260E-02
DAV:   8    -0.130814614082E+03    0.19909E-05   -0.24845E-05  7688   0.790E-02
   1 F= -.13081461E+03 E0= -.13081461E+03  d E =-.115821E-11

Al2P2N2O5, as DFT relaxed it:
C2/m; a 12.037, b 2.741, c 6.690, α 90.0, β 113.7, γ 90.0
Al 4i 0.938 0.000 0.280
P 4i 0.846 0.500 0.812
N 4i 0.904 0.000 0.761
O 4i 0.885 0.500 0.070
O 2d 0.000 0.500 0.500
O 4i 0.711 0.500 0.704
Al has 5 O at 1.83–1.93 Å; N has 2 P at 1.64 Å; P–O contacts of 1.50–1.60 Å.

The relaxation of Al2P2N2O5 on the coarser k-mesh, printed by the script:
step   energy/eV  volume/Å³  force/(eV/Å)  pressure/GPa  cycles
   1  -103.02011    100.831        0.2418          1.59      10
   2  -103.02038    100.746        0.1565        -0.449      11
   3  -103.02486    101.229        0.0291        -0.192      10
   4   -103.0255    101.057        0.0117        -0.076      10

VASP's OSZICAR for Al2P2N2O5, on the final 9×4×4 k-mesh:
       N       E                     dE             d eps       ncg     rms          rms(c)
DAV:   1    -0.103030882629E+03   -0.10303E+03   -0.23787E+00 10184   0.175E+01    0.235E+00
DAV:   2    -0.103029366043E+03    0.15166E-02   -0.83530E-02 10304   0.278E+00    0.190E+00
DAV:   3    -0.103029483925E+03   -0.11788E-03   -0.39904E-02 10752   0.179E+00    0.352E-01
DAV:   4    -0.103026926380E+03    0.25575E-02   -0.77664E-03 10640   0.119E+00    0.161E-01
DAV:   5    -0.103027057966E+03   -0.13159E-03   -0.19361E-03 10632   0.356E-01    0.562E-02
DAV:   6    -0.103027014543E+03    0.43423E-04   -0.18236E-04 10408   0.206E-01    0.358E-02
DAV:   7    -0.103027041349E+03   -0.26806E-04   -0.35625E-05  9744   0.421E-02    0.139E-02
DAV:   8    -0.103027035390E+03    0.59594E-05   -0.39646E-06  6040   0.457E-02    0.709E-03
DAV:   9    -0.103027038227E+03   -0.28375E-05   -0.93689E-06  7416   0.198E-02
   1 F= -.10302704E+03 E0= -.10302704E+03  d E =-.247907E-13

Al4PNO7, as DFT relaxed it:
Pm; a 4.557, b 2.821, c 11.073, α 90.0, β 95.2, γ 90.0
Al 1a 0.938 0.000 0.790
Al 1b 0.470 0.500 0.948
Al 1a 0.797 0.000 0.190
Al 1b 0.356 0.500 0.342
P 1b 0.402 0.500 0.622
N 1a 0.588 0.000 0.650
O 1b 0.628 0.500 0.098
O 1a 0.255 0.000 0.913
O 1b 0.761 0.500 0.855
O 1a 0.562 0.000 0.315
O 1b 0.136 0.500 0.704
O 1b 0.039 0.500 0.244
O 1b 0.260 0.500 0.492
Al has 4 or 5 O at 1.73–1.96 Å; N has 2 P at 1.66 Å; P–O contacts of 1.53–1.58 Å.

The relaxation of Al4PNO7 on the coarser k-mesh, printed by the script:
step   energy/eV  volume/Å³  force/(eV/Å)  pressure/GPa  cycles
   1  -122.30763    142.444        0.2251          1.09      10
   2  -122.30316     139.61        0.1977         2.207      12
   3  -122.31547    141.863        0.0301        -0.233      13
   4  -122.31577    141.721        0.0053         0.014       9

VASP's OSZICAR for Al4PNO7, on the final 8×5×2 k-mesh:
       N       E                     dE             d eps       ncg     rms          rms(c)
DAV:   1    -0.122327506939E+03   -0.12233E+03   -0.25822E+00  4504   0.163E+01    0.274E+00
DAV:   2    -0.122329089234E+03   -0.15823E-02   -0.20501E-01  4992   0.407E+00    0.268E+00
DAV:   3    -0.122320934687E+03    0.81545E-02   -0.17764E-02  5240   0.181E+00    0.164E+00
DAV:   4    -0.122316527781E+03    0.44069E-02   -0.82733E-03  5112   0.134E+00    0.234E-01
DAV:   5    -0.122316867273E+03   -0.33949E-03   -0.48918E-03  4752   0.656E-01    0.107E-01
DAV:   6    -0.122316523411E+03    0.34386E-03   -0.68411E-04  4928   0.184E-01    0.525E-02
DAV:   7    -0.122316481862E+03    0.41550E-04   -0.71331E-05  4888   0.907E-02    0.262E-02
DAV:   8    -0.122316448448E+03    0.33414E-04   -0.70562E-05  5624   0.153E-01    0.189E-02
DAV:   9    -0.122316460193E+03   -0.11745E-04   -0.57891E-05  4424   0.533E-02    0.735E-03
DAV:  10    -0.122316462978E+03   -0.27851E-05   -0.16976E-06  2624   0.147E-02
   1 F= -.12231646E+03 E0= -.12231646E+03  d E =-.894558E-11

PNO, as DFT relaxed it:
I212121; a 4.387, b 4.716, c 7.014, α 90.0, β 90.0, γ 90.0
P 4c 0.500 0.750 0.139
N 4a 0.347 0.000 0.250
O 4b 0.250 0.382 0.500
N has 2 P at 1.56 Å; P–O contacts of 1.59 Å.

The relaxation of PNO on the coarser k-mesh, printed by the script:
step  energy/eV  volume/Å³  force/(eV/Å)  pressure/GPa  cycles
   1  -55.12701     74.959        0.1758        -1.812       7
   2  -55.13789     73.468         0.174        -0.844       9
   3   -55.1411     72.558        0.0091         0.048       8

VASP's OSZICAR for PNO, on the final 6×6×7 k-mesh:
       N       E                     dE             d eps       ncg     rms          rms(c)
DAV:   1    -0.551683481815E+02   -0.55168E+02   -0.97959E-01 10250   0.105E+01    0.159E+00
DAV:   2    -0.551433803989E+02    0.24968E-01   -0.90447E-02 11832   0.279E+00    0.108E+00
DAV:   3    -0.551410877814E+02    0.22926E-02   -0.26444E-02 11410   0.125E+00    0.538E-01
DAV:   4    -0.551411753153E+02   -0.87534E-04   -0.26350E-03 11000   0.700E-01    0.202E-01
DAV:   5    -0.551411508460E+02    0.24469E-04   -0.25561E-04 11824   0.148E-01    0.356E-02
DAV:   6    -0.551411502434E+02    0.60264E-06   -0.80103E-05 11856   0.898E-02    0.225E-02
DAV:   7    -0.551411494083E+02    0.83505E-06   -0.26441E-06  8928   0.288E-02
   1 F= -.55141149E+02 E0= -.55141149E+02  d E =-.246944E-11

Al3PO7, as DFT relaxed it:
R3m; a 7.681, b 7.681, c 6.492, α 90.0, β 90.0, γ 120.0
Al 9b 0.873 0.746 0.712
P 3a 0.000 0.000 0.128
O 9b 0.776 0.552 0.522
O 9b 0.127 0.873 0.606
O 3a 0.000 0.000 0.884
Al has 5 O at 1.78–2.03 Å; P–O contacts of 1.51–1.58 Å.

The relaxation of Al3PO7 on the coarser k-mesh, printed by the script:
step   energy/eV  volume/Å³  force/(eV/Å)  pressure/GPa  cycles
   1  -103.34337    111.627        0.1486        -1.688      10
   2  -103.35097    110.572        0.0072          0.07       8

VASP's OSZICAR for Al3PO7, on the final 5×5×5 k-mesh:
       N       E                     dE             d eps       ncg     rms          rms(c)
DAV:   1    -0.103356176583E+03   -0.10336E+03   -0.22419E+00  2248   0.171E+01    0.256E+00
DAV:   2    -0.103352325648E+03    0.38509E-02   -0.68294E-02  2720   0.281E+00    0.211E+00
DAV:   3    -0.103352078960E+03    0.24669E-03   -0.27589E-02  2712   0.124E+00    0.252E-01
DAV:   4    -0.103350718393E+03    0.13606E-02   -0.50254E-03  2736   0.871E-01    0.247E-01
DAV:   5    -0.103350860793E+03   -0.14240E-03   -0.64424E-04  2464   0.191E-01    0.447E-02
DAV:   6    -0.103350847087E+03    0.13706E-04   -0.56004E-05  2824   0.119E-01    0.316E-02
DAV:   7    -0.103350861331E+03   -0.14244E-04   -0.21131E-05  2416   0.331E-02    0.104E-02
DAV:   8    -0.103350860427E+03    0.90340E-06   -0.14861E-06  1248   0.309E-02
   1 F= -.10335086E+03 E0= -.10335086E+03  d E =-.152353E-19

AlPO4, as DFT relaxed it:
P3121; a 4.887, b 4.887, c 10.879, α 90.0, β 90.0, γ 120.0
Al 3a 0.461 0.000 0.333
P 3b 0.460 0.000 0.833
O 6c 0.267 0.410 0.120
O 6c 0.414 0.303 0.394
Al has 4 O at 1.74–1.75 Å; P–O contacts of 1.53 Å.

The relaxation of AlPO4 on the coarser k-mesh, printed by the script:
step   energy/eV  volume/Å³  force/(eV/Å)  pressure/GPa  cycles
   1  -167.80903    234.085        0.0461        -1.489      10
   2  -167.83736    229.434        0.0563        -1.058       9
   3  -167.84787    224.603        0.0258        -0.019       9
   4  -167.84793    225.038        0.0022        -0.002      11

VASP's OSZICAR for AlPO4, on the final 6×6×2 k-mesh:
       N       E                     dE             d eps       ncg     rms          rms(c)
DAV:   1    -0.167865012342E+03   -0.16787E+03   -0.37061E+00  2752   0.180E+01    0.330E+00
DAV:   2    -0.167850398681E+03    0.14614E-01   -0.14023E-01  3104   0.213E+00    0.236E+00
DAV:   3    -0.167850972937E+03   -0.57426E-03   -0.72181E-02  2696   0.122E+00    0.287E-01
DAV:   4    -0.167848211584E+03    0.27614E-02   -0.95174E-03  3112   0.702E-01    0.261E-01
DAV:   5    -0.167848126814E+03    0.84770E-04   -0.16898E-03  3184   0.224E-01    0.100E-01
DAV:   6    -0.167848120996E+03    0.58183E-05   -0.30891E-04  3240   0.151E-01    0.109E-01
DAV:   7    -0.167848047515E+03    0.73481E-04   -0.14074E-05  2232   0.325E-02    0.287E-02
DAV:   8    -0.167848073652E+03   -0.26137E-04   -0.99257E-06  1704   0.176E-02    0.267E-02
DAV:   9    -0.167848063538E+03    0.10115E-04   -0.35676E-06  1640   0.224E-02    0.388E-03
DAV:  10    -0.167848062962E+03    0.57543E-06   -0.12223E-06  1472   0.111E-02
   1 F= -.16784806E+03 E0= -.16784806E+03  d E =-.288713E-14

P4N6O, as DFT relaxed it:
Pnnm; a 6.078, b 6.845, c 6.836, α 90.0, β 90.0, γ 90.0
P 4f 0.000 0.500 0.814
P 4g 0.294 0.359 0.500
N 8h 0.175 0.377 0.702
N 4g 0.397 0.136 0.500
O 2a 0.500 0.500 0.500
N has 2 or 3 P at 1.56–1.70 Å; P–O contacts of 1.58 Å.

The relaxation of P4N6O on the coarser k-mesh, printed by the script:
step   energy/eV  volume/Å³  force/(eV/Å)  pressure/GPa  cycles
   1  -205.39033     287.13        0.0933        -1.123      10
   2  -205.40541    284.408        0.0131         0.057      10

VASP's OSZICAR for P4N6O, on the final 4×4×4 k-mesh:
       N       E                     dE             d eps       ncg     rms          rms(c)
DAV:   1    -0.205466002808E+03   -0.20547E+03   -0.51566E+00  6672   0.174E+01    0.349E+00
DAV:   2    -0.205414332359E+03    0.51670E-01   -0.26797E-01  7008   0.485E+00    0.230E+00
DAV:   3    -0.205418505044E+03   -0.41727E-02   -0.17858E-01  7384   0.254E+00    0.990E-01
DAV:   4    -0.205413094169E+03    0.54109E-02   -0.33456E-02  7688   0.195E+00    0.540E-01
DAV:   5    -0.205413611874E+03   -0.51770E-03   -0.68687E-03  6744   0.390E-01    0.125E-01
DAV:   6    -0.205413402943E+03    0.20893E-03   -0.17384E-03  7144   0.418E-01    0.730E-02
DAV:   7    -0.205413415414E+03   -0.12471E-04   -0.34017E-04  6400   0.120E-01    0.454E-02
DAV:   8    -0.205413395562E+03    0.19852E-04   -0.78726E-05  7128   0.735E-02    0.205E-02
DAV:   9    -0.205413390993E+03    0.45686E-05   -0.18132E-05  4136   0.267E-02
   1 F= -.20541339E+03 E0= -.20541339E+03  d E =-.149007E-28

P2O5, as DFT relaxed it:
Pnma; a 9.091, b 4.894, c 7.096, α 90.0, β 90.0, γ 90.0
P 4c 0.238 0.250 0.703
P 4c 0.406 0.250 0.342
O 4c 0.274 0.250 0.485
O 4c 0.357 0.250 0.837
O 4c 0.556 0.250 0.414
O 8d 0.130 0.998 0.709
P–O contacts of 1.44–1.58 Å.

The relaxation of P2O5 on the coarser k-mesh, printed by the script:
step   energy/eV  volume/Å³  force/(eV/Å)  pressure/GPa  cycles
   1  -246.58121    329.262        0.1138        -1.721       9
   2  -246.62926    322.711        0.1286        -0.708      10
   3  -246.64546    317.392        0.0292         0.133      10
   4   -246.6491    316.533        0.0266         0.108      10
   5  -246.65123    315.737        0.0139        -0.026       9

VASP's OSZICAR for P2O5, on the final 5×4×3 k-mesh:
       N       E                     dE             d eps       ncg     rms          rms(c)
DAV:   1    -0.246736539165E+03   -0.24674E+03   -0.52561E+00  5688   0.165E+01    0.332E+00
DAV:   2    -0.246657585115E+03    0.78954E-01   -0.33952E-01  6280   0.329E+00    0.230E+00
DAV:   3    -0.246655935663E+03    0.16495E-02   -0.12128E-01  6568   0.144E+00    0.970E-01
DAV:   4    -0.246656179119E+03   -0.24346E-03   -0.22806E-02  6336   0.110E+00    0.271E-01
DAV:   5    -0.246655190423E+03    0.98870E-03   -0.30387E-03  6480   0.402E-01    0.793E-02
DAV:   6    -0.246655207754E+03   -0.17331E-04   -0.53298E-04  6568   0.132E-01    0.600E-02
DAV:   7    -0.246655235842E+03   -0.28088E-04   -0.12692E-05  4000   0.326E-02    0.158E-02
DAV:   8    -0.246655233349E+03    0.24931E-05   -0.36786E-06  3072   0.156E-02
   1 F= -.24665523E+03 E0= -.24665523E+03  d E =-.162044E-26

N, as DFT relaxed it:
P42/mnm; a 3.963, b 3.963, c 5.140, α 90.0, β 90.0, γ 90.0
N 4f 0.902 0.902 0.000
N has 1 neighbours at 1.10 Å.

The relaxation of N on the coarser k-mesh, printed by the script:
step  energy/eV  volume/Å³  force/(eV/Å)  pressure/GPa  cycles
   1  -36.09055     89.163        0.7985          0.74       8
   2   -36.0929     87.388        0.8177         0.817       9
   3  -36.09998     82.655        0.3877         0.419       8
   4  -36.10111     82.069        0.0048        -0.115       8
   5  -36.10132     81.142        0.0217        -0.126       8
   6  -36.10168     80.093        0.0029        -0.033       7
   7  -36.10164     80.718        0.0047        -0.097       9

VASP's OSZICAR for N, on the final 8×8×7 k-mesh:
       N       E                     dE             d eps       ncg     rms          rms(c)
DAV:   1    -0.361053631932E+02   -0.36105E+02   -0.62533E-01  2880   0.129E+01    0.654E-01
DAV:   2    -0.361016075842E+02    0.37556E-02   -0.13183E-02  3856   0.107E+00    0.344E-01
DAV:   3    -0.361016013584E+02    0.62258E-05   -0.34395E-03  4232   0.624E-01    0.723E-02
DAV:   4    -0.361016443122E+02   -0.42954E-04   -0.12937E-04  4576   0.113E-01    0.242E-02
DAV:   5    -0.361016557763E+02   -0.11464E-04   -0.96922E-06  3792   0.270E-02    0.373E-03
DAV:   6    -0.361016569984E+02   -0.12221E-05   -0.75123E-07  3240   0.107E-02    0.120E-03
DAV:   7    -0.361016577201E+02   -0.72174E-06   -0.36363E-07  3216   0.700E-03
   1 F= -.36101658E+02 E0= -.36101658E+02  d E =-.258984E-11

The lowest states of the two searches for PNO, in the potential:
group    atoms  Å³/atom  meV/atom
I212121      6    12.07       0.0
I212121      6    12.07       0.0
Cc           6    12.21       5.0
Cc           6    12.22       5.0
Pna21       12    12.05       5.8
Pna21       12    12.05       5.8
P1          24    12.11       8.8
Pc          12    12.07       9.6
P1          18    12.11      10.3
P1          18    12.31      11.0
P1          24    12.19      11.9
Cc          12    12.32      12.4

The lowest of them:
I212121; a 4.388, b 4.719, c 6.994, α 90.0, β 90.0, γ 90.0
P 4c 0.500 0.750 0.139
N 4a 0.348 0.000 0.250
O 4b 0.250 0.380 0.500
N has 2 P at 1.56 Å; P–O contacts of 1.59 Å.

The lowest states of the two searches for Al3P2NO8, in the potential:
group  atoms  Å³/atom  meV/atom
P1        14    12.13       0.0
P1        14     9.78      38.2
Pc        28    11.71      46.3
P1        14    12.02      47.8
P1        14    12.02      47.8
P-3m1     14    11.88      51.0
P-1       28    12.66      51.0
P1        28    12.69      54.1
P1        14    13.16      57.4
P1        14    12.98      62.4
P1        14    10.20      62.8
P1        28    13.04      68.7

The lowest of them:
P1; a 5.165, b 5.242, c 6.884, α 107.5, β 106.0, γ 91.0
Al 0.611 0.005 0.017
Al 0.924 0.622 0.270
Al 0.729 0.206 0.446
P 0.055 0.265 0.895
P 0.297 0.493 0.642
N 0.039 0.334 0.675
O 0.730 0.337 0.242
O 0.502 0.650 0.851
O 0.175 0.679 0.515
O 0.790 0.093 0.852
O 0.085 0.533 0.071
O 0.734 0.890 0.259
O 0.429 0.274 0.511
O 0.284 0.103 0.950
Al has 3 to 5 O at 1.71–1.90 Å; N has 2 P at 1.64–1.66 Å; P–O contacts of 1.50–1.53 Å.

The lowest states of the two searches for AlP2NO5, in the potential:
group  atoms  Å³/atom  meV/atom
P-1       18    11.95       0.0
P1         9    11.98       2.2
P1         9    11.99       2.2
P21       18    12.23       6.4
P1         9    11.46       9.7
P1         9    11.46       9.7
P1        18    12.21      11.5
Cc        18    12.56      15.3
Pm        18    12.11      28.9
P1        18    14.84      29.5
P21       18    13.69      32.9
Pc        18    13.94      35.4

The lowest of them:
P-1; a 4.618, b 7.193, c 7.194, α 75.4, β 72.4, γ 73.9
Al 2i 0.984 0.251 0.258
P 2i 0.464 0.852 0.317
P 2i 0.099 0.672 0.175
N 2i 0.824 0.828 0.273
O 2i 0.096 0.459 0.271
O 2i 0.409 0.706 0.202
O 2i 0.843 0.306 0.048
O 2i 0.308 0.059 0.237
O 2i 0.314 0.792 0.535
Al has 4 O at 1.73–1.74 Å; N has 2 P at 1.56–1.57 Å; P–O contacts of 1.51–1.60 Å.

The lowest states of the two searches for Al4PNO7, in the potential:
group  atoms  Å³/atom  meV/atom
Pm        13    10.96       0.0
Pmc21     26    10.90       0.3
Cm        13     9.56       3.4
Cm        13     9.56       3.4
Pmn21     26    10.58       3.5
Pm        26    11.05       4.8
Cm        26    10.88       9.9
Amm2      13    10.35      12.4
Cm        13    10.65      18.7
Cm        26    10.73      19.7
P1        13    10.04      20.0
P1        13    10.02      20.0

The lowest of them:
Pm; a 4.574, b 2.817, c 11.108, α 90.0, β 95.5, γ 90.0
Al 1a 0.055 0.000 0.210
Al 1b 0.522 0.500 0.054
Al 1a 0.212 0.000 0.808
Al 1b 0.652 0.500 0.657
P 1b 0.597 0.500 0.377
N 1a 0.412 0.000 0.348
O 1b 0.373 0.500 0.903
O 1a 0.733 0.000 0.090
O 1b 0.228 0.500 0.144
O 1a 0.452 0.000 0.687
O 1b 0.863 0.500 0.297
O 1b 0.973 0.500 0.752
O 1b 0.734 0.500 0.507
Al has 4 or 5 O at 1.72–1.96 Å; N has 2 P at 1.66 Å; P–O contacts of 1.53–1.57 Å.

The lowest states of the two searches for Al2P2N2O5, in the potential:
group  atoms  Å³/atom  meV/atom
C2/m      11     9.17       0.0
C2/m      11     9.17       0.0
P21       22    13.31      12.2
P-1       11    14.24      15.6
Cm        11    10.80      19.1
Cm        11    10.80      19.1
Cc        22    11.15      25.7
P1        44     9.57      39.6
Cc        22    12.21      40.8
Pc        22    11.18      50.6
P1        22    10.14      51.2
P1        22    10.82      51.8

The lowest of them:
C2/m; a 12.042, b 2.738, c 6.687, α 90.0, β 113.8, γ 90.0
Al 4i 0.939 0.000 0.280
P 4i 0.846 0.500 0.812
N 4i 0.902 0.000 0.758
O 4i 0.887 0.500 0.071
O 2d 0.000 0.500 0.500
O 4i 0.710 0.500 0.709
Al has 5 O at 1.83–1.93 Å; N has 2 P at 1.64 Å; P–O contacts of 1.49–1.59 Å.

The lowest states of the two searches for Al5P2NO11, in the potential:
group  atoms  Å³/atom  meV/atom
P1        19    11.71       0.0
P1        19    11.91       5.0
P1        19    11.58       8.8
P1        19     9.52      15.5
P1        19    11.82      18.0
P1        19    12.15      18.2
P1        19    12.88      22.5
P1        19    13.89      23.7
P1        38    10.69      27.9
P1        19    11.87      32.5
P1        38    12.04      36.8
P1        19    12.27      37.1

The lowest of them:
P1; a 4.911, b 7.152, c 7.497, α 101.2, β 109.0, γ 108.6
Al 0.970 0.417 0.875
Al 0.945 0.118 0.154
Al 0.321 0.890 0.180
Al 0.590 0.658 0.909
Al 0.377 0.178 0.912
P 0.930 0.868 0.454
P 0.022 0.495 0.511
N 0.885 0.635 0.409
O 0.375 0.613 0.658
O 0.834 0.395 0.624
O 0.124 0.009 0.673
O 0.578 0.884 0.039
O 0.992 0.312 0.352
O 0.354 0.427 0.937
O 0.610 0.883 0.389
O 0.102 0.967 0.329
O 0.250 0.095 0.086
O 0.772 0.229 0.956
O 0.973 0.659 0.992
Al has 4 or 5 O at 1.71–1.98 Å; N has 2 P at 1.56 Å; P–O contacts of 1.52–1.58 Å.

The lowest states of the two searches for Al3PO7, in the potential:
group  atoms  Å³/atom  meV/atom
R3m       11    10.02       0.0
R3m       11    10.02       0.0
P21/m     22    10.79       4.9
P21/m     22    10.79       4.9
Cmc21     22     9.98      24.5
Cmc21     22     9.98      24.5
P-1       22    10.20      36.4
P-1       22    11.16      39.0
P-1       22    11.16      39.0
P-1       22     9.72      40.7
P21       22    11.44      61.2
P21       22    11.27      62.8

The lowest of them:
R3m; a 7.670, b 7.670, c 6.489, α 90.0, β 90.0, γ 120.0
Al 9b 0.127 0.255 0.848
P 3a 0.000 0.000 0.432
O 3a 0.000 0.000 0.675
O 9b 0.206 0.412 0.620
O 9b 0.218 0.109 0.370
Al has 5 O at 1.78–2.03 Å; P–O contacts of 1.50–1.58 Å.

The lowest states of the two searches for AlPO3, in the potential:
group  atoms  Å³/atom  meV/atom
P-1       20    11.98       0.0
P-1       20    11.98       0.0
P1        20    13.84       6.7
P1        20    11.83      10.5
P1        20    11.83      10.5
P-4       20    13.89      12.9
P1        20    13.91      15.7
P1        20    13.37      16.2
P1        20    13.88      16.5
P1        20    15.20      16.7
Cm        20    15.02      22.9
P-1       20    14.72      24.6

The lowest of them:
P-1; a 5.193, b 5.829, c 8.215, α 92.1, β 105.0, γ 93.1
Al 2i 0.468 0.853 0.142
Al 2i 0.751 0.088 0.515
P 2i 0.987 0.179 0.182
P 2i 0.995 0.560 0.223
O 2i 0.995 0.097 0.372
O 2i 0.169 0.659 0.115
O 2i 0.673 0.110 0.092
O 2i 0.141 0.624 0.408
O 2i 0.284 0.353 0.828
O 2i 0.483 0.963 0.351
Al has 5 O at 1.77–1.94 Å; P–O contacts of 1.52–1.64 Å; P–P contacts of 2.23 Å.

The lowest states of the two searches for Al5P2O12, in the potential:
group  atoms  Å³/atom  meV/atom
P1        38    11.48       0.0
P1        38    11.73       9.4
P1        38    12.07      14.5
P1        38    11.42      14.8
P1        38    13.02      17.6
P1        38    12.31      18.6
P1        38    11.63      19.3
P1        38    12.39      19.7
P1        38    12.08      21.2
P1        38    11.92      21.3
P1        38    12.66      23.3
P1        38    12.62      26.5

The lowest of them:
P1; a 4.739, b 6.523, c 14.129, α 89.7, β 88.3, γ 87.6
Al 0.884 0.771 0.974
Al 0.393 0.798 0.869
Al 0.391 0.795 0.663
Al 0.881 0.049 0.777
Al 0.882 0.039 0.580
Al 0.385 0.048 0.475
Al 0.884 0.806 0.391
Al 0.892 0.804 0.179
Al 0.354 0.033 0.277
Al 0.372 0.032 0.071
P 0.594 0.377 0.933
P 0.353 0.301 0.666
P 0.885 0.316 0.386
P 0.880 0.312 0.173
O 0.394 0.532 0.884
O 0.213 0.221 0.573
O 0.374 0.531 0.656
O 0.177 0.239 0.751
O 0.565 0.870 0.767
O 0.040 0.876 0.872
O 0.826 0.506 0.978
O 0.568 0.895 0.563
O 0.721 0.223 0.864
O 0.045 0.903 0.676
O 0.424 0.270 0.012
O 0.663 0.207 0.668
O 0.893 0.542 0.400
O 0.553 0.925 0.174
O 0.928 0.541 0.185
O 0.740 0.266 0.291
O 0.188 0.200 0.183
O 0.545 0.916 0.372
O 0.066 0.908 0.482
O 0.540 0.878 0.976
O 0.190 0.220 0.376
O 0.055 0.877 0.071
O 0.714 0.224 0.468
O 0.055 0.871 0.283
Al has 4 to 6 O at 1.71–2.13 Å; P–O contacts of 1.49–1.80 Å.

The lowest states of the two searches for Al5P2NO12, in the potential:
group  atoms  Å³/atom  meV/atom
P1        40    12.27       0.0
P1        40    12.86       4.3
P1        40    12.53       5.6
P1        40    11.35       6.2
P1        40    11.34       6.8
P1        40    13.64       8.6
P1        40    12.17      17.0
P1        40    12.62      20.9
P1        40    12.72      24.9
P1        40    11.41      25.0
P1        40    12.30      26.5
P1        40    11.81      27.1

The lowest of them:
P1; a 6.450, b 7.820, c 10.197, α 79.3, β 78.4, γ 80.5
Al 0.707 0.013 0.796
Al 0.191 0.864 0.192
Al 0.448 0.003 0.631
Al 0.090 0.822 0.515
Al 0.459 0.555 0.998
Al 0.287 0.626 0.705
Al 0.486 0.627 0.309
Al 0.514 0.221 0.332
Al 0.757 0.631 0.728
Al 0.655 0.365 0.558
P 0.492 0.172 0.066
P 0.105 0.219 0.484
P 0.156 0.875 0.891
P 0.790 0.864 0.390
N 0.169 0.373 0.817
N 0.054 0.285 0.873
O 0.623 0.214 0.164
O 0.348 0.038 0.141
O 0.930 0.371 0.510
O 0.366 0.350 0.020
O 0.702 0.557 0.897
O 0.926 0.955 0.263
O 0.598 0.022 0.434
O 0.662 0.853 0.703
O 0.614 0.171 0.665
O 0.244 0.755 0.362
O 0.003 0.053 0.499
O 0.637 0.100 0.947
O 0.259 0.196 0.583
O 0.415 0.654 0.146
O 0.306 0.833 0.604
O 0.321 0.994 0.823
O 0.682 0.731 0.341
O 0.235 0.260 0.342
O 0.093 0.866 0.040
O 0.562 0.533 0.657
O 0.035 0.632 0.649
O 0.557 0.407 0.398
O 0.967 0.913 0.819
O 0.267 0.676 0.876
Al has 4 to 6 P/O at 1.70–2.47 Å; N has 5 or 9 P/O at 2.55–3.92 Å (unbonded contacts, and nearby Al is not counted); N–N contacts of 1.09 Å; P–O contacts of 1.49–1.65 Å.
